# A comparison of methods: Zn3Ag2As2O9 (part 2 of 2)

The nominal charges in Zn3Ag2As2O9 are Zn +2, Ag +1, As +5 and O -2.

VASP's OUTCAR for polymorph S82, relaxed in r2SCAN+rVV10
  FREE ENERGIE OF THE ION-ELECTRON SYSTEM (eV)
  ---------------------------------------------------
  free  energy   TOTEN  =      -326.90364145 eV
  energy  without entropy=     -326.90364145  energy(sigma->0) =     -326.90364145
  in kB      -2.35654    -2.28851    -2.74509     0.07732    -0.07367    -0.07970
  external pressure =       -2.46 kB  Pullay stress =        0.00 kB
 VOLUME and BASIS-vectors are now :
 -----------------------------------------------------------------------------
  energy-cutoff  :      600.00
  volume of cell :      451.46
      direct lattice vectors                 reciprocal lattice vectors
     5.242129095  0.022775165  0.066309442     0.191403372 -0.016335933 -0.045078534
     0.725420838  8.790133598 -0.105306058    -0.000509803  0.113820471  0.001209073
     2.307477414 -0.094102794  9.831646504    -0.001296379  0.001329300  0.102029345
  length of vectors
     5.242597934  8.820644728 10.099236621     0.197317480  0.113828034  0.102046239

VASP's OUTCAR for polymorph S81, relaxed in r2SCAN+D3(BJ)
  FREE ENERGIE OF THE ION-ELECTRON SYSTEM (eV)
  ---------------------------------------------------
  free  energy   TOTEN  =      -340.13456115 eV
  energy  without entropy=     -340.13456115  energy(sigma->0) =     -340.13456115
 Edisp (eV)   -3.02799
  in kB      -3.72215    -3.51488    -3.96294     0.00000     0.00000    -0.10145
  external pressure =       -3.73 kB  Pullay stress =        0.00 kB
 VOLUME and BASIS-vectors are now :
 -----------------------------------------------------------------------------
  energy-cutoff  :      600.00
  volume of cell :      450.43
      direct lattice vectors                 reciprocal lattice vectors
    -5.538474486  0.000000000 -0.001419077    -0.180559999  0.000000000  0.018988892
    -0.894511457  0.000000000 -8.505656259     0.000030124 -0.000000000 -0.117571992
    -0.000000000 -9.561772471  0.000000000     0.000000000 -0.104583120  0.000000000
  length of vectors
     5.538474668  8.552563308  9.561772471     0.181555752  0.117571996  0.104583120

VASP's OUTCAR for polymorph S81, relaxed in r2SCAN+D4
  FREE ENERGIE OF THE ION-ELECTRON SYSTEM (eV)
  ---------------------------------------------------
  free  energy   TOTEN  =      -339.97086167 eV
  energy  without entropy=     -339.97086167  energy(sigma->0) =     -339.97086167
  Edisp (eV):   -2.85800
  in kB      -4.11018    -3.84006    -4.36997     0.00000     0.00000    -0.10548
  external pressure =       -4.11 kB  Pullay stress =        0.00 kB
 VOLUME and BASIS-vectors are now :
 -----------------------------------------------------------------------------
  energy-cutoff  :      600.00
  volume of cell :      451.43
      direct lattice vectors                 reciprocal lattice vectors
    -5.539369062  0.000000000 -0.000772541    -0.180528619  0.000000000  0.018956519
    -0.893663798  0.000000000 -8.510628705     0.000016387 -0.000000000 -0.117501853
    -0.000000000 -9.575849609  0.000000000     0.000000000 -0.104429376  0.000000000
  length of vectors
     5.539369116  8.557419934  9.575849609     0.181521161  0.117501854  0.104429376

VASP's OUTCAR for polymorph S81, relaxed in r2SCAN+rVV10
  FREE ENERGIE OF THE ION-ELECTRON SYSTEM (eV)
  ---------------------------------------------------
  free  energy   TOTEN  =      -326.96751842 eV
  energy  without entropy=     -326.96751842  energy(sigma->0) =     -326.96751842
  in kB      -4.27678    -3.96535    -4.12268     0.00000     0.00000    -0.01089
  external pressure =       -4.12 kB  Pullay stress =        0.00 kB
 VOLUME and BASIS-vectors are now :
 -----------------------------------------------------------------------------
  energy-cutoff  :      600.00
  volume of cell :      448.31
      direct lattice vectors                 reciprocal lattice vectors
    -5.540804400  0.000000000  0.011457132    -0.180439242  0.000000000  0.019328722
    -0.910284912  0.000000000 -8.497774254    -0.000243277 -0.000000000 -0.117651813
     0.000000000 -9.519199646  0.000000000    -0.000000000 -0.105050849  0.000000000
  length of vectors
     5.540816246  8.546390226  9.519199646     0.181471540  0.117652065  0.105050849

VASP's OUTCAR for polymorph S90, relaxed in r2SCAN+D3(BJ)
  FREE ENERGIE OF THE ION-ELECTRON SYSTEM (eV)
  ---------------------------------------------------
  free  energy   TOTEN  =      -680.27442140 eV
  energy  without entropy=     -680.27442140  energy(sigma->0) =     -680.27442140
 Edisp (eV)   -6.05575
  in kB      -3.93518    -4.11695    -4.17728     0.05520    -0.14647     0.03371
  external pressure =       -4.08 kB  Pullay stress =        0.00 kB
 VOLUME and BASIS-vectors are now :
 -----------------------------------------------------------------------------
  energy-cutoff  :      600.00
  volume of cell :      900.90
      direct lattice vectors                 reciprocal lattice vectors
     5.540223935  0.000719931  0.013255320     0.180461486  0.012635460  0.014624887
    -0.890474872 12.795615935 -0.067151251    -0.000031477  0.078196333  0.008909271
    -0.928859211 -1.448856789 12.713279857    -0.000188322  0.000399857  0.078689718
  length of vectors
     5.540239839 12.826739334 12.829241995     0.181493499  0.078702240  0.078690960

VASP's OUTCAR for polymorph S90, relaxed in r2SCAN+D4
  FREE ENERGIE OF THE ION-ELECTRON SYSTEM (eV)
  ---------------------------------------------------
  free  energy   TOTEN  =      -679.94634119 eV
  energy  without entropy=     -679.94634119  energy(sigma->0) =     -679.94634119
  Edisp (eV):   -5.71609
  in kB      -2.90922    -3.24671    -3.33094     0.11807    -0.15747     0.01042
  external pressure =       -3.16 kB  Pullay stress =        0.00 kB
 VOLUME and BASIS-vectors are now :
 -----------------------------------------------------------------------------
  energy-cutoff  :      600.00
  volume of cell :      902.91
      direct lattice vectors                 reciprocal lattice vectors
     5.541824996  0.000880159  0.014863467     0.180404901  0.012626172  0.014565799
    -0.890362369 12.808141481 -0.074974825    -0.000036403  0.078125179  0.008946495
    -0.925478795 -1.457767880 12.726177490    -0.000210917  0.000445519  0.078613886
  length of vectors
     5.541844998 12.839270017 12.842787536     0.181431836  0.078635773  0.078615431

VASP's OUTCAR for polymorph S90, relaxed in r2SCAN+rVV10
  FREE ENERGIE OF THE ION-ELECTRON SYSTEM (eV)
  ---------------------------------------------------
  free  energy   TOTEN  =      -653.86421574 eV
  energy  without entropy=     -653.86421574  energy(sigma->0) =     -653.86421574
  in kB      -2.74898    -3.10248    -3.28290     0.10108    -0.25305     0.00316
  external pressure =       -3.04 kB  Pullay stress =        0.00 kB
 VOLUME and BASIS-vectors are now :
 -----------------------------------------------------------------------------
  energy-cutoff  :      600.00
  volume of cell :      895.50
      direct lattice vectors                 reciprocal lattice vectors
     5.523417164  0.001933250  0.005682040     0.181027813  0.013608464  0.014354687
    -0.960725424 12.774666202  0.005185817    -0.000036191  0.078273740  0.008548462
    -0.902002053 -1.386256032 12.689394016    -0.000081046 -0.000038082  0.078796048
  length of vectors
     5.523420425 12.810742242 12.796719657     0.182105234  0.078739164  0.078796099

VASP's OUTCAR for Ag3AsO4, relaxed in r2SCAN+D3(BJ)
  FREE ENERGIE OF THE ION-ELECTRON SYSTEM (eV)
  ---------------------------------------------------
  free  energy   TOTEN  =      -207.14430032 eV
  energy  without entropy=     -207.14302876  energy(sigma->0) =     -207.14366454
 Edisp (eV)   -2.02627
  in kB      -6.33968    -6.33968    -6.33968    -0.00000    -0.00000     0.00000
  external pressure =       -6.34 kB  Pullay stress =        0.00 kB
 VOLUME and BASIS-vectors are now :
 -----------------------------------------------------------------------------
  energy-cutoff  :      600.00
  volume of cell :      227.88
      direct lattice vectors                 reciprocal lattice vectors
     6.108070173 -0.000000000  0.000000000     0.163717831  0.000000000  0.000000000
     0.000000000  6.108070173  0.000000000     0.000000000  0.163717831 -0.000000000
     0.000000000  0.000000000  6.108070173    -0.000000000  0.000000000  0.163717831
  length of vectors
     6.108070173  6.108070173  6.108070173     0.163717831  0.163717831  0.163717831

VASP's OUTCAR for Ag3AsO4, relaxed in r2SCAN+D4
  FREE ENERGIE OF THE ION-ELECTRON SYSTEM (eV)
  ---------------------------------------------------
  free  energy   TOTEN  =      -206.96009420 eV
  energy  without entropy=     -206.95883082  energy(sigma->0) =     -206.95946251
  Edisp (eV):   -1.83814
  in kB      -6.29291    -6.29291    -6.29291    -0.00000     0.00000     0.00000
  external pressure =       -6.29 kB  Pullay stress =        0.00 kB
 VOLUME and BASIS-vectors are now :
 -----------------------------------------------------------------------------
  energy-cutoff  :      600.00
  volume of cell :      228.39
      direct lattice vectors                 reciprocal lattice vectors
     6.112560274 -0.000000000  0.000000000     0.163597569  0.000000000  0.000000000
     0.000000000  6.112560274  0.000000000     0.000000000  0.163597569 -0.000000000
     0.000000000  0.000000000  6.112560274    -0.000000000  0.000000000  0.163597569
  length of vectors
     6.112560274  6.112560274  6.112560274     0.163597569  0.163597569  0.163597569

VASP's OUTCAR for Ag3AsO4, relaxed in r2SCAN+rVV10
  FREE ENERGIE OF THE ION-ELECTRON SYSTEM (eV)
  ---------------------------------------------------
  free  energy   TOTEN  =      -199.52976320 eV
  energy  without entropy=     -199.52838517  energy(sigma->0) =     -199.52907419
  in kB      -6.88974    -6.88974    -6.88974     0.00000    -0.00000     0.00000
  external pressure =       -6.89 kB  Pullay stress =        0.00 kB
 VOLUME and BASIS-vectors are now :
 -----------------------------------------------------------------------------
  energy-cutoff  :      600.00
  volume of cell :      227.62
      direct lattice vectors                 reciprocal lattice vectors
     6.105706110 -0.000000000  0.000000000     0.163781221  0.000000000  0.000000000
     0.000000000  6.105706110  0.000000000     0.000000000  0.163781221 -0.000000000
     0.000000000  0.000000000  6.105706110    -0.000000000  0.000000000  0.163781221
  length of vectors
     6.105706110  6.105706110  6.105706110     0.163781221  0.163781221  0.163781221

VASP's OUTCAR for Zn4As2O9, relaxed in r2SCAN+D3(BJ)
  FREE ENERGIE OF THE ION-ELECTRON SYSTEM (eV)
  ---------------------------------------------------
  free  energy   TOTEN  =     -1149.13610447 eV
  energy  without entropy=    -1149.13610447  energy(sigma->0) =    -1149.13610447
 Edisp (eV)  -11.33193
  in kB      -1.37750    -1.46026    -1.46386     0.00000     0.00000     0.06338
  external pressure =       -1.43 kB  Pullay stress =        0.00 kB
 VOLUME and BASIS-vectors are now :
 -----------------------------------------------------------------------------
  energy-cutoff  :      600.00
  volume of cell :     1416.36
      direct lattice vectors                 reciprocal lattice vectors
     0.000000000 -8.126590034  0.000000000     0.000000000 -0.123052842  0.000000000
    -9.714687096 -0.000000000  0.003249459    -0.102936114  0.000000000  0.002417912
    -0.421409583 -0.000000000-17.940378909    -0.000018644 -0.000000000 -0.055739745
  length of vectors
     8.126590034  9.714687639 17.945327566     0.123052842  0.102964508  0.055739748

VASP's OUTCAR for Zn4As2O9, relaxed in r2SCAN+D4
  FREE ENERGIE OF THE ION-ELECTRON SYSTEM (eV)
  ---------------------------------------------------
  free  energy   TOTEN  =     -1148.63275430 eV
  energy  without entropy=    -1148.63275430  energy(sigma->0) =    -1148.63275430
  Edisp (eV):  -10.81976
  in kB      -1.52187    -1.61690    -1.58027     0.00000     0.00000     0.09180
  external pressure =       -1.57 kB  Pullay stress =        0.00 kB
 VOLUME and BASIS-vectors are now :
 -----------------------------------------------------------------------------
  energy-cutoff  :      600.00
  volume of cell :     1417.75
      direct lattice vectors                 reciprocal lattice vectors
     0.000000000 -8.130295767  0.000000000     0.000000000 -0.122996755  0.000000000
    -9.717277290  0.000000000  0.003294762    -0.102908665  0.000000000  0.002416807
    -0.421439929  0.000000000-17.945093503    -0.000018894  0.000000000 -0.055725095
  length of vectors
     8.130295767  9.717277849 17.950041572     0.122996755  0.102937041  0.055725098

VASP's OUTCAR for Zn4As2O9, relaxed in r2SCAN+rVV10
  FREE ENERGIE OF THE ION-ELECTRON SYSTEM (eV)
  ---------------------------------------------------
  free  energy   TOTEN  =     -1104.54258239 eV
  energy  without entropy=    -1104.54258239  energy(sigma->0) =    -1104.54258239
  in kB      -0.54593    -0.54559    -0.38284     0.00000     0.00000     0.00481
  external pressure =       -0.49 kB  Pullay stress =        0.00 kB
 VOLUME and BASIS-vectors are now :
 -----------------------------------------------------------------------------
  energy-cutoff  :      600.00
  volume of cell :     1413.74
      direct lattice vectors                 reciprocal lattice vectors
     0.000000000 -8.121789784  0.000000000     0.000000000 -0.123125570  0.000000000
    -9.711483150 -0.000000000  0.003631400    -0.102969951  0.000000000  0.002493087
    -0.433966502 -0.000000000-17.923769191    -0.000020862 -0.000000000 -0.055791331
  length of vectors
     8.121789784  9.711483829 17.929021974     0.123125570  0.103000128  0.055791335

VASP's OUTCAR for Zn7As2O12, relaxed in r2SCAN+D3(BJ)
  FREE ENERGIE OF THE ION-ELECTRON SYSTEM (eV)
  ---------------------------------------------------
  free  energy   TOTEN  =      -398.18448090 eV
  energy  without entropy=     -398.18448090  energy(sigma->0) =     -398.18448090
 Edisp (eV)   -4.57665
  in kB      -1.54194    -1.46338    -1.35364    -0.00000    -0.00000     0.00000
  external pressure =       -1.45 kB  Pullay stress =        0.00 kB
 VOLUME and BASIS-vectors are now :
 -----------------------------------------------------------------------------
  energy-cutoff  :      600.00
  volume of cell :      444.96
      direct lattice vectors                 reciprocal lattice vectors
    -5.823716000 -0.000000000 -0.000000000    -0.171711670 -0.055294700 -0.000000000
     0.000000000  0.000000000 -8.449524000    -0.000000000  0.055294700 -0.118349862
     2.911858000 -9.042458000 -4.224762000     0.000000000 -0.110589399 -0.000000000
  length of vectors
     5.823716000  8.449524000 10.396806127     0.180395126  0.130629988  0.110589399

VASP's OUTCAR for Zn7As2O12, relaxed in r2SCAN+D4
  FREE ENERGIE OF THE ION-ELECTRON SYSTEM (eV)
  ---------------------------------------------------
  free  energy   TOTEN  =      -397.82292396 eV
  energy  without entropy=     -397.82292396  energy(sigma->0) =     -397.82292396
  Edisp (eV):   -4.21034
  in kB      -1.33293    -1.26357    -1.09926    -0.00000     0.00000     0.00000
  external pressure =       -1.23 kB  Pullay stress =        0.00 kB
 VOLUME and BASIS-vectors are now :
 -----------------------------------------------------------------------------
  energy-cutoff  :      600.00
  volume of cell :      445.47
      direct lattice vectors                 reciprocal lattice vectors
    -5.825365704 -0.000000000 -0.000000000    -0.171663042 -0.055279843  0.000000000
    -0.000000000 -0.000000000 -8.454559448    -0.000000000  0.055279843 -0.118279374
     2.912682852 -9.044888260 -4.227279724     0.000000000 -0.110559685  0.000000000
  length of vectors
     5.825365704  8.454559448 10.400173984     0.180344285  0.130559838  0.110559685

VASP's OUTCAR for Zn7As2O12, relaxed in r2SCAN+rVV10
  FREE ENERGIE OF THE ION-ELECTRON SYSTEM (eV)
  ---------------------------------------------------
  free  energy   TOTEN  =      -382.29024786 eV
  energy  without entropy=     -382.29024786  energy(sigma->0) =     -382.29024786
  in kB      -2.62394    -2.48742    -2.46129     0.00000    -0.00000     0.00000
  external pressure =       -2.52 kB  Pullay stress =        0.00 kB
 VOLUME and BASIS-vectors are now :
 -----------------------------------------------------------------------------
  energy-cutoff  :      600.00
  volume of cell :      445.20
      direct lattice vectors                 reciprocal lattice vectors
    -5.825376083  0.000000000 -0.000000000    -0.171662737 -0.055275771  0.000000000
    -0.000000000 -0.000000000 -8.448816105     0.000000000  0.055275771 -0.118359778
     2.912688042 -9.045554569 -4.224408052    -0.000000000 -0.110551541  0.000000000
  length of vectors
     5.825376083  8.448816105 10.399588092     0.180342746  0.130630961  0.110551541

VASP's OUTCAR for ZnO, relaxed in r2SCAN+D3(BJ)
  FREE ENERGIE OF THE ION-ELECTRON SYSTEM (eV)
  ---------------------------------------------------
  free  energy   TOTEN  =       -36.78419605 eV
  energy  without entropy=      -36.78419605  energy(sigma->0) =      -36.78419605
 Edisp (eV)   -0.42882
  in kB      -1.79346    -1.79346    -1.59636    -0.00000     0.00000     0.00000
  external pressure =       -1.73 kB  Pullay stress =        0.00 kB
 VOLUME and BASIS-vectors are now :
 -----------------------------------------------------------------------------
  energy-cutoff  :      600.00
  volume of cell :       46.97
      direct lattice vectors                 reciprocal lattice vectors
     3.230591280 -0.000000000  0.000000000     0.309540859  0.178713498 -0.000000000
    -1.615295640  2.797774117  0.000000000     0.000000000  0.357426997 -0.000000000
     0.000000000  0.000000000  5.197036462    -0.000000000 -0.000000000  0.192417353
  length of vectors
     3.230591280  3.230591280  5.197036462     0.357426997  0.357426997  0.192417353

VASP's OUTCAR for ZnO, relaxed in r2SCAN+D4
  FREE ENERGIE OF THE ION-ELECTRON SYSTEM (eV)
  ---------------------------------------------------
  free  energy   TOTEN  =       -36.73198906 eV
  energy  without entropy=      -36.73198906  energy(sigma->0) =      -36.73198906
  Edisp (eV):   -0.37631
  in kB      -4.77212    -4.77212    -4.41871    -0.00000    -0.00000     0.00000
  external pressure =       -4.65 kB  Pullay stress =        0.00 kB
 VOLUME and BASIS-vectors are now :
 -----------------------------------------------------------------------------
  energy-cutoff  :      600.00
  volume of cell :       47.01
      direct lattice vectors                 reciprocal lattice vectors
     3.231364798 -0.000000000  0.000000000     0.309466762  0.178670718 -0.000000000
    -1.615682399  2.798444004  0.000000000     0.000000000  0.357341436 -0.000000000
     0.000000000  0.000000000  5.198731000    -0.000000000 -0.000000000  0.192354634
  length of vectors
     3.231364798  3.231364798  5.198731000     0.357341436  0.357341436  0.192354634

VASP's OUTCAR for ZnO, relaxed in r2SCAN+rVV10
  FREE ENERGIE OF THE ION-ELECTRON SYSTEM (eV)
  ---------------------------------------------------
  free  energy   TOTEN  =       -35.15781322 eV
  energy  without entropy=      -35.15781322  energy(sigma->0) =      -35.15781322
  in kB      -2.04379    -2.04379    -1.45844    -0.00000    -0.00000     0.00000
  external pressure =       -1.85 kB  Pullay stress =        0.00 kB
 VOLUME and BASIS-vectors are now :
 -----------------------------------------------------------------------------
  energy-cutoff  :      600.00
  volume of cell :       47.01
      direct lattice vectors                 reciprocal lattice vectors
     3.231364976 -0.000000000  0.000000000     0.309466745  0.178670708 -0.000000000
    -1.615682488  2.798444158  0.000000000     0.000000000  0.357341417 -0.000000000
     0.000000000  0.000000000  5.198731257    -0.000000000 -0.000000000  0.192354625
  length of vectors
     3.231364976  3.231364976  5.198731257     0.357341417  0.357341417  0.192354625

VASP's OUTCAR for Ag, relaxed in r2SCAN+D3(BJ)
  FREE ENERGIE OF THE ION-ELECTRON SYSTEM (eV)
  ---------------------------------------------------
  free  energy   TOTEN  =       -19.54610202 eV
  energy  without entropy=      -19.54454098  energy(sigma->0) =      -19.54532150
 Edisp (eV)   -0.28274
  in kB      -8.78462    -8.78462    -8.78462    -0.00000     0.00000     0.00000
  external pressure =       -8.78 kB  Pullay stress =        0.00 kB
 VOLUME and BASIS-vectors are now :
 -----------------------------------------------------------------------------
  energy-cutoff  :      600.00
  volume of cell :       16.85
      direct lattice vectors                 reciprocal lattice vectors
     0.000000000  2.034704187  2.034704187    -0.245735967  0.245735967  0.245735967
     2.034704187 -0.000000000  2.034704187     0.245735967 -0.245735967  0.245735967
     2.034704187  2.034704187 -0.000000000     0.245735967  0.245735967 -0.245735967
  length of vectors
     2.877506257  2.877506257  2.877506257     0.425627179  0.425627179  0.425627179

VASP's OUTCAR for Ag, relaxed in r2SCAN+D4
  FREE ENERGIE OF THE ION-ELECTRON SYSTEM (eV)
  ---------------------------------------------------
  free  energy   TOTEN  =       -19.46258950 eV
  energy  without entropy=      -19.46094642  energy(sigma->0) =      -19.46176796
  Edisp (eV):   -0.19684
  in kB      -8.58001    -8.58001    -8.58001     0.00000     0.00000    -0.00000
  external pressure =       -8.58 kB  Pullay stress =        0.00 kB
 VOLUME and BASIS-vectors are now :
 -----------------------------------------------------------------------------
  energy-cutoff  :      600.00
  volume of cell :       17.01
      direct lattice vectors                 reciprocal lattice vectors
    -0.000000000  2.041269701  2.041269701    -0.244945584  0.244945584  0.244945584
     2.041269701 -0.000000000  2.041269701     0.244945584 -0.244945584  0.244945584
     2.041269701  2.041269701 -0.000000000     0.244945584  0.244945584 -0.244945584
  length of vectors
     2.886791296  2.886791296  2.886791296     0.424258197  0.424258197  0.424258197

VASP's OUTCAR for Ag, relaxed in r2SCAN+rVV10
  FREE ENERGIE OF THE ION-ELECTRON SYSTEM (eV)
  ---------------------------------------------------
  free  energy   TOTEN  =       -18.76404651 eV
  energy  without entropy=      -18.76248363  energy(sigma->0) =      -18.76326507
  in kB      -8.49216    -8.49216    -8.49216    -0.00000    -0.00000     0.00000
  external pressure =       -8.49 kB  Pullay stress =        0.00 kB
 VOLUME and BASIS-vectors are now :
 -----------------------------------------------------------------------------
  energy-cutoff  :      600.00
  volume of cell :       16.93
      direct lattice vectors                 reciprocal lattice vectors
    -0.000000000  2.038219312  2.038219312    -0.245312169  0.245312169  0.245312169
     2.038219312  0.000000000  2.038219312     0.245312169 -0.245312169  0.245312169
     2.038219312  2.038219312 -0.000000000     0.245312169  0.245312169 -0.245312169
  length of vectors
     2.882477394  2.882477394  2.882477394     0.424893140  0.424893140  0.424893140

VASP's OUTCAR for O2 gas, relaxed in r2SCAN+D3(BJ)
  FREE ENERGIE OF THE ION-ELECTRON SYSTEM (eV)
  ---------------------------------------------------
  free  energy   TOTEN  =       -12.04109698 eV
  energy  without entropy=      -12.04109698  energy(sigma->0) =      -12.04109698
 Edisp (eV)   -0.00177
  in kB      -0.03931    -0.03340    -0.06119    -0.00003    -0.00231     0.00131
  external pressure =       -0.04 kB  Pullay stress =        0.00 kB
 VOLUME and BASIS-vectors are now :
 -----------------------------------------------------------------------------
  energy-cutoff  :      600.00
  volume of cell :     1634.34
      direct lattice vectors                 reciprocal lattice vectors
    11.284980000 -0.000000000 -0.000000000     0.088613360 -0.000000000 -0.000000000
     0.000000000 11.338940000  0.000000000     0.000000000  0.088191665 -0.000000000
     0.000000000  0.000000000 12.772320000    -0.000000000 -0.000000000  0.078294311
  length of vectors
    11.284980000 11.338940000 12.772320000     0.088613360  0.088191665  0.078294311

VASP's OUTCAR for O2 gas, relaxed in r2SCAN+D4
  FREE ENERGIE OF THE ION-ELECTRON SYSTEM (eV)
  ---------------------------------------------------
  free  energy   TOTEN  =       -12.04110728 eV
  energy  without entropy=      -12.04110728  energy(sigma->0) =      -12.04110728
  Edisp (eV):   -0.00178
  in kB      -0.03931    -0.03340    -0.06123    -0.00003    -0.00231     0.00130
  external pressure =       -0.04 kB  Pullay stress =        0.00 kB
 VOLUME and BASIS-vectors are now :
 -----------------------------------------------------------------------------
  energy-cutoff  :      600.00
  volume of cell :     1634.34
      direct lattice vectors                 reciprocal lattice vectors
    11.284980000 -0.000000000 -0.000000000     0.088613360 -0.000000000 -0.000000000
     0.000000000 11.338940000  0.000000000     0.000000000  0.088191665 -0.000000000
     0.000000000  0.000000000 12.772320000    -0.000000000 -0.000000000  0.078294311
  length of vectors
    11.284980000 11.338940000 12.772320000     0.088613360  0.088191665  0.078294311

VASP's OUTCAR for O2 gas, relaxed in r2SCAN+rVV10
  FREE ENERGIE OF THE ION-ELECTRON SYSTEM (eV)
  ---------------------------------------------------
  free  energy   TOTEN  =       -11.51831383 eV
  energy  without entropy=      -11.51831383  energy(sigma->0) =      -11.51831383
  in kB      -0.04052    -0.03480    -0.06120    -0.00007    -0.00222     0.00103
  external pressure =       -0.05 kB  Pullay stress =        0.00 kB
 VOLUME and BASIS-vectors are now :
 -----------------------------------------------------------------------------
  energy-cutoff  :      600.00
  volume of cell :     1634.34
      direct lattice vectors                 reciprocal lattice vectors
    11.284980000 -0.000000000 -0.000000000     0.088613360 -0.000000000 -0.000000000
     0.000000000 11.338940000  0.000000000     0.000000000  0.088191665 -0.000000000
     0.000000000  0.000000000 12.772320000     0.000000000 -0.000000000  0.078294311
  length of vectors
    11.284980000 11.338940000 12.772320000     0.088613360  0.088191665  0.078294311
